# More states and competing phases in DFT: TaBi6SbF40

DFT here is VASP in r²SCAN+rVV10.

S20, as DFT relaxed it:
P1; a 7.589, b 9.811, c 10.039, α 70.7, β 83.9, γ 71.1
Ta 0.740 0.562 0.502
Bi 0.311 0.756 0.747
Bi 0.751 0.062 0.500
Bi 0.309 0.087 0.254
Bi 0.865 0.782 0.001
Bi 0.308 0.255 0.747
Bi 0.310 0.586 0.256
Sb 0.876 0.279 0.000
F 0.709 0.273 0.381
F 0.099 0.845 0.882
F 0.712 0.870 0.620
F 0.302 0.053 0.869
F 0.918 0.067 0.633
F 0.915 0.973 0.365
F 0.111 0.171 0.375
F 0.502 0.749 0.870
F 0.114 0.771 0.625
F 0.518 0.078 0.382
F 0.315 0.960 0.628
F 0.517 0.161 0.617
F 0.906 0.654 0.879
F 0.695 0.961 0.869
F 0.304 0.291 0.133
F 0.708 0.198 0.122
F 0.308 0.881 0.372
F 0.908 0.387 0.113
F 0.090 0.110 0.116
F 0.493 0.999 0.128
F 0.694 0.765 0.390
F 0.089 0.342 0.884
F 0.693 0.383 0.613
F 0.305 0.554 0.869
F 0.903 0.562 0.624
F 0.905 0.481 0.381
F 0.116 0.671 0.379
F 0.493 0.252 0.871
F 0.114 0.267 0.626
F 0.519 0.577 0.385
F 0.301 0.463 0.631
F 0.520 0.658 0.619
F 0.907 0.155 0.888
F 0.710 0.446 0.877
F 0.301 0.792 0.133
F 0.696 0.688 0.133
F 0.308 0.381 0.374
F 0.905 0.890 0.123
F 0.095 0.602 0.123
F 0.500 0.497 0.135
Ta has 6 F at 1.83–2.08 Å; Bi has 6 F at 1.96–2.19 Å; Sb has 6 F at 1.86–2.03 Å.

The relaxation of S20 on the coarser k-mesh, printed by the script:
step   energy/eV  volume/Å³  force/(eV/Å)  pressure/GPa  cycles
   1  -641.21707    684.838        0.7707          3.49       9
   2  -641.23335    671.231        0.7959          3.96      10
   3  -641.55697    665.887        0.1196         0.261      13
   4  -641.57359    667.267         0.081        -0.221      12
   5  -641.57669    668.327        0.1005        -0.073      12
   6  -641.57418    667.022        0.0808         0.041      12
   7  -641.58889    664.102        0.0667         0.064      15
   8  -641.57809    666.954        0.0728         -0.21      11
   9  -641.59267    667.207        0.0404        -0.041      13
  10  -641.59317    667.569        0.0344        -0.034      12

VASP's OSZICAR for S20, on the final 3×3×3 k-mesh:
       N       E                     dE             d eps       ncg     rms          rms(c)
DAV:   1    -0.641652897718E+03   -0.64165E+03   -0.69722E+00 10936   0.251E+01    0.318E+01
DAV:   2    -0.641590809533E+03    0.62088E-01   -0.96722E-01 14400   0.854E+00    0.281E+01
DAV:   3    -0.641800348197E+03   -0.20954E+00   -0.10345E+00 13984   0.124E+01    0.400E+01
DAV:   4    -0.641585939995E+03    0.21441E+00   -0.64228E-01 14232   0.113E+01    0.326E+00
DAV:   5    -0.641594675099E+03   -0.87351E-02   -0.87155E-02 13232   0.129E+00    0.578E-01
DAV:   6    -0.641594648427E+03    0.26673E-04   -0.50191E-03 13656   0.823E-01    0.417E-01
DAV:   7    -0.641594860311E+03   -0.21188E-03   -0.10319E-03 13888   0.167E-01    0.353E-01
DAV:   8    -0.641594755527E+03    0.10478E-03   -0.18229E-04 10824   0.198E-01    0.192E-01
DAV:   9    -0.641594740031E+03    0.15496E-04   -0.62590E-05  7640   0.503E-02    0.707E-02
DAV:  10    -0.641594735579E+03    0.44527E-05   -0.10060E-05  4888   0.337E-02
   1 F= -.64159474E+03 E0= -.64159474E+03  d E =-.113913-175

S30, as DFT relaxed it:
P1; a 7.643, b 9.810, c 10.297, α 66.7, β 77.5, γ 70.6
Ta 0.272 0.260 0.002
Bi 0.681 0.391 0.249
Bi 0.262 0.763 0.001
Bi 0.733 0.916 0.755
Bi 0.197 0.407 0.496
Bi 0.731 0.415 0.755
Bi 0.200 0.909 0.496
Sb 0.667 0.897 0.245
F 0.336 0.134 0.893
F 0.671 0.282 0.128
F 0.299 0.356 0.118
F 0.620 0.016 0.359
F 0.070 0.668 0.129
F 0.127 0.430 0.878
F 0.913 0.743 0.878
F 0.434 0.322 0.367
F 0.879 0.480 0.122
F 0.829 0.206 0.386
F 0.511 0.828 0.883
F 0.028 0.418 0.371
F 0.474 0.577 0.123
F 0.220 0.615 0.376
F 0.761 0.296 0.633
F 0.361 0.393 0.627
F 0.715 0.036 0.874
F 0.172 0.200 0.620
F 0.968 0.995 0.626
F 0.563 0.093 0.628
F 0.316 0.636 0.882
F 0.655 0.790 0.134
F 0.276 0.869 0.123
F 0.618 0.516 0.370
F 0.087 0.178 0.119
F 0.118 0.950 0.864
F 0.911 0.242 0.878
F 0.440 0.829 0.361
F 0.856 0.977 0.125
F 0.814 0.724 0.372
F 0.507 0.328 0.886
F 0.037 0.922 0.366
F 0.474 0.073 0.127
F 0.224 0.117 0.377
F 0.769 0.798 0.630
F 0.371 0.891 0.623
F 0.713 0.536 0.874
F 0.177 0.701 0.615
F 0.962 0.496 0.625
F 0.560 0.592 0.629
Ta has 6 F at 1.83–2.13 Å; Bi has 6 F at 1.96–2.18 Å; Sb has 6 F at 1.86–2.03 Å.

The relaxation of S30 on the coarser k-mesh, printed by the script:
step   energy/eV  volume/Å³  force/(eV/Å)  pressure/GPa  cycles
   1  -641.18207    684.631        0.7712         3.505      12
   2  -641.20072    671.027        0.7951         3.992      10
   3  -641.52847    668.466        0.1344         0.231      14
   4  -641.54291    668.399        0.1082        -0.239      13
   5  -641.54938    667.198        0.1127        -0.073      11
   6  -641.55405    666.717        0.0728         0.056      11
   7  -641.55843     664.95        0.0613         0.111      12
   8  -641.55846    667.756        0.0492        -0.182      15
   9  -641.56382    667.026        0.0448        -0.064      11
  10  -641.56298    665.442        0.0352         0.031      12

VASP's OSZICAR for S30, on the final 3×3×3 k-mesh:
       N       E                     dE             d eps       ncg     rms          rms(c)
DAV:   1    -0.641719879230E+03   -0.64172E+03   -0.70059E+00 12016   0.272E+01    0.386E+01
DAV:   2    -0.641552134017E+03    0.16775E+00   -0.97019E-01 14032   0.109E+01    0.269E+01
DAV:   3    -0.641577706200E+03   -0.25572E-01   -0.27898E-01 14160   0.643E+00    0.403E+00
DAV:   4    -0.641563054939E+03    0.14651E-01   -0.92028E-02 14448   0.401E+00    0.882E-01
DAV:   5    -0.641563963160E+03   -0.90822E-03   -0.14449E-02 14048   0.819E-01    0.369E-01
DAV:   6    -0.641564014471E+03   -0.51311E-04   -0.22528E-03 12888   0.577E-01    0.175E-01
DAV:   7    -0.641563963106E+03    0.51365E-04   -0.24889E-04 11648   0.260E-01    0.796E-02
DAV:   8    -0.641563960834E+03    0.22714E-05   -0.13962E-04  9816   0.877E-02
   1 F= -.64156396E+03 E0= -.64156396E+03  d E =-.731399E-32

TaF5, as DFT relaxed it:
C2/m; a 9.342, b 14.132, c 4.850, α 90.0, β 98.9, γ 90.0
Ta 4h 0.500 0.706 0.500
Ta 4i 0.263 0.000 0.239
F 8j 0.627 0.099 0.860
F 4i 0.649 0.000 0.386
F 8j 0.877 0.096 0.621
F 4i 0.126 0.000 0.915
F 8j 0.622 0.208 0.373
F 8j 0.385 0.688 0.153
Ta has 6 F at 1.84–2.07 Å.

The relaxation of TaF5 on the coarser k-mesh, printed by the script:
step   energy/eV  volume/Å³  force/(eV/Å)  pressure/GPa  cycles
   1  -342.34573    366.333        0.1196        -1.228      10
   2  -342.40346    359.055        0.1193        -1.074      12
   3  -342.50992    344.453         0.114        -0.763      13
   4  -342.59123    329.121        0.1116        -0.265      12
   5  -342.61444    315.495        0.0697         0.246      11
   6  -342.61008     314.48        0.0945         0.238      12
   7   -342.6186    317.573        0.0252        -0.036      16
   8  -342.61885    316.327        0.0053         0.087      10

VASP's OSZICAR for TaF5, on the final 5×3×3 k-mesh:
       N       E                     dE             d eps       ncg     rms          rms(c)
DAV:   1    -0.342840338685E+03   -0.34284E+03   -0.52038E+00  5448   0.156E+01    0.814E+01
DAV:   2    -0.342613260529E+03    0.22708E+00   -0.48828E-01  6272   0.608E+00    0.476E+01
DAV:   3    -0.342621451379E+03   -0.81908E-02   -0.69092E-02  6408   0.276E+00    0.539E+00
DAV:   4    -0.342619461069E+03    0.19903E-02   -0.67673E-03  6288   0.111E+00    0.518E-01
DAV:   5    -0.342619509065E+03   -0.47996E-04   -0.26008E-03  5808   0.342E-01    0.147E-01
DAV:   6    -0.342619512585E+03   -0.35194E-05   -0.54465E-04  5728   0.352E-01    0.709E-02
DAV:   7    -0.342619481117E+03    0.31467E-04   -0.93594E-05  5528   0.134E-01    0.484E-02
DAV:   8    -0.342619476323E+03    0.47946E-05   -0.67794E-05  4944   0.882E-02
   1 F= -.34261948E+03 E0= -.34261948E+03  d E =-.457446E-56

SbF5, as DFT relaxed it:
I4/m; a 6.252, b 6.252, c 4.055, α 90.0, β 90.0, γ 90.0
Sb 2a 0.000 0.000 0.000
F 8h 0.909 0.717 0.000
F 2b 0.000 0.000 0.500
Sb has 6 F at 1.86–2.03 Å.

The relaxation of SbF5 on the coarser k-mesh, printed by the script:
step  energy/eV  volume/Å³  force/(eV/Å)  pressure/GPa  cycles
   1  -53.82195     88.633        0.1009        -1.509      12
   2   -53.8356      86.87        0.0824        -1.273      10
   3  -53.86669     81.598        0.0034        -0.415      12
   4  -53.86739     77.497        0.0652         0.731      11
   5  -53.87057     79.521        0.0063        -0.043      13
   6  -53.87056     79.255        0.0096        -0.021      11

VASP's OSZICAR for SbF5, on the final 7×5×5 k-mesh:
       N       E                     dE             d eps       ncg     rms          rms(c)
DAV:   1    -0.538800106171E+02   -0.53880E+02   -0.10932E+00  9208   0.338E+01    0.151E+00
DAV:   2    -0.538713248273E+02    0.86858E-02   -0.98607E-02 11928   0.925E+00    0.919E-01
DAV:   3    -0.538705617128E+02    0.76311E-03   -0.16158E-02 12816   0.426E+00    0.581E-01
DAV:   4    -0.538708945790E+02   -0.33287E-03   -0.23307E-03 12936   0.728E-01    0.292E-01
DAV:   5    -0.538709017742E+02   -0.71952E-05   -0.96312E-05 12240   0.194E-01    0.646E-02
DAV:   6    -0.538708956892E+02    0.60850E-05   -0.21382E-05 12352   0.237E-01    0.818E-03
DAV:   7    -0.538708919036E+02    0.37856E-05   -0.33240E-06  6768   0.728E-02    0.246E-03
DAV:   8    -0.538708910104E+02    0.89325E-06   -0.62783E-07  5472   0.225E-02
   1 F= -.53870891E+02 E0= -.53870891E+02  d E =-.561100E-36

TaSb3F20, as DFT relaxed it:
C2; a 9.332, b 13.991, c 4.891, α 90.0, β 98.6, γ 90.0
Ta 2b 0.500 0.289 0.500
Sb 2b 0.500 0.706 0.500
Sb 4c 0.261 0.999 0.250
F 4c 0.372 0.900 0.143
F 4c 0.368 0.102 0.149
F 4c 0.355 0.001 0.613
F 4c 0.623 0.206 0.368
F 4c 0.628 0.791 0.371
F 4c 0.124 0.905 0.382
F 4c 0.120 0.095 0.385
F 4c 0.131 0.002 0.922
F 4c 0.611 0.314 0.841
F 4c 0.613 0.691 0.843
Ta has 6 F at 1.83–2.12 Å; Sb has 6 F at 1.85–2.06 Å.

The relaxation of TaSb3F20 on the coarser k-mesh, printed by the script:
step   energy/eV  volume/Å³  force/(eV/Å)  pressure/GPa  cycles
   1   -247.0976    365.803         0.161        -1.732       8
   2  -247.15424    358.534        0.1596        -1.577      13
   3  -247.24378    346.546        0.1482        -1.385      12
   4  -247.31897    334.221        0.1425        -1.063      14
   5  -247.36567     323.22        0.0935        -0.571      12
   6  -247.36187     310.37         0.089         0.531      11
   7  -247.37749    315.727        0.0372         0.059      12

VASP's OSZICAR for TaSb3F20, on the final 5×3×3 k-mesh:
       N       E                     dE             d eps       ncg     rms          rms(c)
DAV:   1    -0.247753779517E+03   -0.24775E+03   -0.46068E+00  7736   0.420E+01    0.490E+01
DAV:   2    -0.247372087948E+03    0.38169E+00   -0.93907E-01  8192   0.253E+01    0.275E+01
DAV:   3    -0.247384002641E+03   -0.11915E-01   -0.23465E-01  8192   0.107E+01    0.393E+00
DAV:   4    -0.247380368496E+03    0.36341E-02   -0.54278E-02  8192   0.432E+00    0.128E+00
DAV:   5    -0.247380233296E+03    0.13520E-03   -0.58137E-03  8152   0.728E-01    0.867E-01
DAV:   6    -0.247380345074E+03   -0.11178E-03   -0.67883E-04  8024   0.485E-01    0.356E-01
DAV:   7    -0.247380240208E+03    0.10487E-03   -0.23534E-04  6944   0.448E-01    0.117E-01
DAV:   8    -0.247380226350E+03    0.13858E-04   -0.21902E-05  3888   0.128E-01    0.312E-02
DAV:   9    -0.247380228708E+03   -0.23582E-05   -0.60054E-05  4840   0.102E-01
   1 F= -.24738023E+03 E0= -.24738023E+03  d E =-.214994E-24

BiSb3F20, as DFT relaxed it:
C2; a 9.368, b 14.022, c 4.913, α 90.0, β 99.7, γ 90.0
Bi 2a 0.500 0.285 0.000
Sb 2a 0.500 0.707 0.000
Sb 4c 0.261 0.000 0.755
F 4c 0.371 0.902 0.648
F 4c 0.368 0.104 0.662
F 4c 0.355 0.000 0.119
F 4c 0.633 0.201 0.846
F 4c 0.626 0.792 0.873
F 4c 0.122 0.908 0.879
F 4c 0.120 0.096 0.887
F 4c 0.131 0.003 0.423
F 4c 0.622 0.308 0.357
F 4c 0.612 0.692 0.346
Bi has 6 F at 1.95–2.21 Å; Sb has 6 F at 1.85–2.06 Å.

The relaxation of BiSb3F20 on the coarser k-mesh, printed by the script:
step   energy/eV  volume/Å³  force/(eV/Å)  pressure/GPa  cycles
   1  -245.07903    370.863         0.167        -1.846      11
   2  -245.13741    363.494        0.1527        -1.724      14
   3  -245.23194    351.321        0.1375         -1.48      13
   4  -245.31091    339.068        0.1266        -1.134      13
   5  -245.36495    327.025        0.0772        -0.626      13
   6   -245.3716    315.716        0.0466         0.229      12
   7  -245.37488    318.206        0.0363         0.107      12
   8  -245.37606    322.363        0.0357        -0.185      12
   9   -245.3784    320.409         0.025        -0.128      11
  10  -245.37928    318.066        0.0149         0.041      14

VASP's OSZICAR for BiSb3F20, on the final 5×3×3 k-mesh:
       N       E                     dE             d eps       ncg     rms          rms(c)
DAV:   1    -0.245413346873E+03   -0.24541E+03   -0.41434E+00  7848   0.343E+01    0.254E+00
DAV:   2    -0.245379009024E+03    0.34338E-01   -0.41936E-01  8320   0.146E+01    0.103E+00
DAV:   3    -0.245378340982E+03    0.66804E-03   -0.87928E-02  8320   0.629E+00    0.650E-01
DAV:   4    -0.245379956502E+03   -0.16155E-02   -0.16587E-02  8304   0.100E+00    0.817E-01
DAV:   5    -0.245380438590E+03   -0.48209E-03   -0.13827E-03  8320   0.776E-01    0.581E-01
DAV:   6    -0.245380203892E+03    0.23470E-03   -0.27793E-03  7872   0.138E+00    0.463E-01
DAV:   7    -0.245380258002E+03   -0.54110E-04   -0.39684E-04  8320   0.210E-01    0.279E-01
DAV:   8    -0.245380258333E+03   -0.33129E-06   -0.17450E-05  4064   0.848E-02
   1 F= -.24538026E+03 E0= -.24538026E+03  d E =-.247393E-57

TaBiSb2F20, as DFT relaxed it:
P2/m; a 4.893, b 14.035, c 9.382, α 90.0, β 99.6, γ 90.0
Ta 2l 0.500 0.291 0.500
Bi 2j 0.500 0.785 0.000
Sb 2m 0.247 0.000 0.260
Sb 2n 0.261 0.500 0.759
F 4o 0.856 0.899 0.631
F 2m 0.388 0.000 0.643
F 4o 0.624 0.906 0.876
F 2m 0.913 0.000 0.131
F 4o 0.375 0.793 0.624
F 4o 0.153 0.313 0.390
F 4o 0.841 0.399 0.131
F 2n 0.376 0.500 0.143
F 4o 0.612 0.406 0.377
F 2n 0.926 0.500 0.632
F 4o 0.348 0.299 0.134
F 4o 0.142 0.806 0.877
Ta has 6 F at 1.83–2.11 Å; Bi has 6 F at 1.96–2.20 Å; Sb has 6 F at 1.86–2.01 Å.

The relaxation of TaBiSb2F20 on the coarser k-mesh, printed by the script:
step   energy/eV  volume/Å³  force/(eV/Å)  pressure/GPa  cycles
   1  -554.07821    663.114        0.7751         3.078      10
   2  -554.10266    649.939        0.7983         3.476      15
   3  -554.36462    637.676        0.2204         0.985      13
   4  -554.35095    646.199        0.1342        -0.479      14
   5  -554.38278    644.687        0.0487        -0.313      15
   6  -554.37993    636.809        0.0435        -0.075      13
   7  -554.38595    637.303        0.0269        -0.116      11
   8  -554.34865    621.742        0.0646         0.781      14
   9  -554.38462    634.168        0.0172         0.187      14
  10  -554.38253    635.143        0.0357         0.095      14

VASP's OSZICAR for TaBiSb2F20, on the final 5×3×2 k-mesh:
       N       E                     dE             d eps       ncg     rms          rms(c)
DAV:   1    -0.555241177916E+03   -0.55524E+03   -0.90766E+00 15808   0.410E+01    0.746E+01
DAV:   2    -0.554350640377E+03    0.89054E+00   -0.21318E+00 16248   0.250E+01    0.448E+01
DAV:   3    -0.554398159535E+03   -0.47519E-01   -0.73880E-01 16256   0.131E+01    0.315E+00
DAV:   4    -0.554386582602E+03    0.11577E-01   -0.25194E-01 15000   0.745E+00    0.130E+00
DAV:   5    -0.554388407765E+03   -0.18252E-02   -0.37857E-02 16256   0.155E+00    0.122E+00
DAV:   6    -0.554389253346E+03   -0.84558E-03   -0.78469E-03 16240   0.911E-01    0.116E+00
DAV:   7    -0.554388890356E+03    0.36299E-03   -0.25490E-03 16200   0.810E-01    0.353E-01
DAV:   8    -0.554388894460E+03   -0.41034E-05   -0.76094E-04 16240   0.190E-01    0.161E-01
DAV:   9    -0.554388895383E+03   -0.92309E-06   -0.88927E-05  8024   0.960E-02
   1 F= -.55438890E+03 E0= -.55438890E+03  d E =-.787190E-48

TaBi2SbF20, as DFT relaxed it:
C2/m; a 9.444, b 14.193, c 9.805, α 90.0, β 99.8, γ 90.0
Ta 4g 0.500 0.792 0.000
Bi 4i 0.232 0.000 0.628
Bi 4h 0.500 0.787 0.500
Sb 4i 0.756 0.000 0.877
F 8j 0.621 0.906 0.940
F 8j 0.378 0.904 0.558
F 8j 0.866 0.901 0.828
F 4i 0.148 0.000 0.940
F 8j 0.385 0.185 0.829
F 8j 0.622 0.291 0.936
F 8j 0.365 0.701 0.570
F 8j 0.120 0.107 0.681
F 4i 0.630 0.000 0.709
F 4i 0.373 0.000 0.800
F 4i 0.868 0.000 0.565
F 8j 0.617 0.805 0.684
Ta has 6 F at 1.83–2.12 Å; Bi has 6 F at 1.96–2.15 Å; Sb has 6 F at 1.86–2.01 Å.

The relaxation of TaBi2SbF20 on the coarser k-mesh, printed by the script:
step   energy/eV  volume/Å³  force/(eV/Å)  pressure/GPa  cycles
   1   -613.5269     671.21        0.7699         3.265       9
   2  -613.54685    657.873        0.7922         3.722      13
   3  -613.85218    646.131        0.1563         0.539      11
   4  -613.80394    650.354        0.1381        -0.445      11
   5  -613.87496    653.421        0.0218        -0.123      12
   6  -613.87637     649.55        0.0236        -0.046      12
   7  -613.87687    647.453        0.0193         0.035      12

VASP's OSZICAR for TaBi2SbF20, on the final 3×3×3 k-mesh:
       N       E                     dE             d eps       ncg     rms          rms(c)
DAV:   1    -0.613974777152E+03   -0.61397E+03   -0.75484E+00  9408   0.286E+01    0.540E+01
DAV:   2    -0.613868154004E+03    0.10662E+00   -0.84424E-01 10224   0.103E+01    0.384E+01
DAV:   3    -0.613899719038E+03   -0.31565E-01   -0.31741E-01 10096   0.831E+00    0.966E+00
DAV:   4    -0.613875496143E+03    0.24223E-01   -0.13189E-01 10240   0.532E+00    0.106E+00
DAV:   5    -0.613877019246E+03   -0.15231E-02   -0.21812E-02 10040   0.935E-01    0.428E-01
DAV:   6    -0.613877245298E+03   -0.22605E-03   -0.27044E-03  9288   0.658E-01    0.253E-01
DAV:   7    -0.613877083962E+03    0.16134E-03   -0.42211E-04  9696   0.382E-01    0.216E-01
DAV:   8    -0.613877055421E+03    0.28541E-04   -0.29572E-04  8952   0.142E-01    0.156E-02
DAV:   9    -0.613877060339E+03   -0.49179E-05   -0.71982E-05  5616   0.571E-02
   1 F= -.61387706E+03 E0= -.61387706E+03  d E =-.473906-156

TaBiF8, as DFT relaxed it:
P21/m; a 6.310, b 6.738, c 7.098, α 90.0, β 104.6, γ 90.0
Ta 2e 0.190 0.250 0.315
Bi 2e 0.572 0.250 0.925
F 4f 0.222 0.529 0.298
F 2e 0.952 0.250 0.424
F 4f 0.304 0.033 0.891
F 2e 0.384 0.250 0.573
F 2e 0.458 0.250 0.216
F 2e 0.001 0.250 0.060
Ta has 6 F at 1.85–1.99 Å; Bi has 7 F at 2.20–2.64 Å.

The relaxation of TaBiF8 on the coarser k-mesh, printed by the script:
step   energy/eV  volume/Å³  force/(eV/Å)  pressure/GPa  cycles
   1  -324.99186    301.244        0.0886         -0.89       9
   2   -325.0171    295.256        0.0767        -0.338      11
   3  -325.02385    290.358        0.0388         0.101      11
   4  -325.02479    291.503        0.0073         0.092      34
   5  -325.02064    294.959        0.0485        -0.545      16
   6   -325.0246     292.05         0.004        -0.095      11

VASP's OSZICAR for TaBiF8, on the final 4×4×4 k-mesh:
       N       E                     dE             d eps       ncg     rms          rms(c)
DAV:   1    -0.325062925002E+03   -0.32506E+03   -0.38469E+00  9776   0.172E+01    0.582E+01
DAV:   2    -0.325023871963E+03    0.39053E-01   -0.32814E-01 11472   0.527E+00    0.358E+01
DAV:   3    -0.325029676674E+03   -0.58047E-02   -0.72799E-02 11384   0.272E+00    0.193E+00
DAV:   4    -0.325025592899E+03    0.40838E-02   -0.17566E-02 11824   0.184E+00    0.266E-01
DAV:   5    -0.325025727114E+03   -0.13421E-03   -0.25661E-03 10776   0.335E-01    0.183E-01
DAV:   6    -0.325025718910E+03    0.82040E-05   -0.14833E-04 11488   0.204E-01    0.722E-02
DAV:   7    -0.325025722093E+03   -0.31827E-05   -0.47287E-05  8952   0.481E-02
   1 F= -.32502572E+03 E0= -.32502572E+03  d E =-.598036-150

Bi2F7, as DFT relaxed it:
P21/m; a 4.480, b 10.831, c 10.808, α 90.0, β 92.4, γ 90.0
Bi 2e 0.795 0.250 0.918
Bi 4f 0.184 0.937 0.777
Bi 2e 0.384 0.250 0.525
F 4f 0.379 0.884 0.554
F 2e 0.075 0.250 0.083
F 4f 0.293 0.922 0.971
F 2e 0.406 0.750 0.780
F 2e 0.896 0.750 0.626
F 4f 0.636 0.501 0.772
F 2e 0.340 0.750 0.325
F 4f 0.857 0.885 0.400
F 4f 0.839 0.869 0.144
Bi has 5 or 6 F at 2.00–2.54 Å.

The relaxation of Bi2F7 on the coarser k-mesh, printed by the script:
step   energy/eV  volume/Å³  force/(eV/Å)  pressure/GPa  cycles
   1  -627.88549    576.584        0.2814        -1.663       8
   2  -628.00716    565.122        0.2771        -1.326      10
   3  -628.13808     552.71        0.2384        -1.019      12
   4  -628.24434    541.171        0.2299        -0.823      12
   5  -628.34772    526.636         0.185         -0.13      12
   6  -628.36283    521.393        0.1005         0.279      11
   7  -628.36129     519.28        0.1231         0.318      11
   8  -628.37521    523.997         0.097        -0.075      12
   9  -628.37461    523.399         0.086         0.084      11
  10  -628.37917    523.929        0.0341         0.079      12

VASP's OSZICAR for Bi2F7, on the final 5×2×2 k-mesh:
       N       E                     dE             d eps       ncg     rms          rms(c)
DAV:   1    -0.628569375865E+03   -0.62857E+03   -0.48066E+00  6561   0.237E+01    0.263E+00
DAV:   2    -0.628447753605E+03    0.12162E+00   -0.82608E-01  8224   0.818E+00    0.123E+00
DAV:   3    -0.628445631168E+03    0.21224E-02   -0.16652E-01  9010   0.279E+00    0.796E-01
DAV:   4    -0.628445788922E+03   -0.15775E-03   -0.31472E-02  8960   0.175E+00    0.459E-01
DAV:   5    -0.628445710418E+03    0.78504E-04   -0.38136E-03  8176   0.684E-01    0.131E-01
DAV:   6    -0.628445606983E+03    0.10343E-03   -0.12515E-03  8312   0.395E-01    0.476E-02
DAV:   7    -0.628445626529E+03   -0.19545E-04   -0.17817E-04  5616   0.867E-02    0.249E-02
DAV:   8    -0.628445632270E+03   -0.57415E-05   -0.10859E-05  3312   0.363E-02
   1 F= -.62844563E+03 E0= -.62844563E+03  d E =-.315464E-16

Bi4F15, as DFT relaxed it:
R-3c; a 13.066, b 13.066, c 11.852, α 90.0, β 90.0, γ 120.0
Bi 6a 0.000 0.000 0.250
Bi 18e 0.333 0.244 0.417
F 18e 0.942 0.609 0.583
F 36f 0.812 0.725 0.535
F 36f 0.083 0.142 0.649
Bi has 6 or 8 F at 2.01–2.57 Å.

The relaxation of Bi4F15 on the coarser k-mesh, printed by the script:
step   energy/eV  volume/Å³  force/(eV/Å)  pressure/GPa  cycles
   1  -635.12326    595.113         0.056         -1.36       8
   2  -635.15642    583.285        0.0457        -0.328      12
   3   -635.1682     584.06        0.0069         0.025      11

VASP's OSZICAR for Bi4F15, on the final 4×4×4 k-mesh:
       N       E                     dE             d eps       ncg     rms          rms(c)
DAV:   1    -0.635285771871E+03   -0.63529E+03   -0.51316E+00  7304   0.240E+01    0.257E+00
DAV:   2    -0.635185474238E+03    0.10030E+00   -0.82277E-01  9288   0.762E+00    0.132E+00
DAV:   3    -0.635183830352E+03    0.16439E-02   -0.18040E-01 10272   0.295E+00    0.812E-01
DAV:   4    -0.635183258879E+03    0.57147E-03   -0.34059E-02 10048   0.181E+00    0.494E-01
DAV:   5    -0.635183381926E+03   -0.12305E-03   -0.28433E-03  8240   0.526E-01    0.111E-01
DAV:   6    -0.635183381059E+03    0.86676E-06   -0.92442E-04  9024   0.339E-01    0.420E-02
DAV:   7    -0.635183403414E+03   -0.22354E-04   -0.10565E-04  6040   0.698E-02    0.169E-02
DAV:   8    -0.635183409957E+03   -0.65438E-05   -0.70074E-06  3600   0.255E-02
   1 F= -.63518341E+03 E0= -.63515278E+03  d E =-.612518E-01

BiF4, as DFT relaxed it:
I41/amd (origin choice 1); a 6.946, b 6.946, c 5.749, α 90.0, β 90.0, γ 90.0
Bi 4b 0.000 0.500 0.750
F 16h 0.692 0.000 0.572
Bi has 8 F at 2.18–2.28 Å.

The relaxation of BiF4 on the coarser k-mesh, printed by the script:
step   energy/eV  volume/Å³  force/(eV/Å)  pressure/GPa  cycles
   1  -159.92174    146.435        0.3414        -3.981       9
   2  -159.95319    143.509        0.3452        -3.284      10
   3  -160.00255    140.132        0.1567        -1.458      11
   4   -160.0125    138.365        0.0087         0.098      10
   5  -160.01261    138.706        0.0017         0.028      10

VASP's OSZICAR for BiF4, on the final 8×8×7 k-mesh:
       N       E                     dE             d eps       ncg     rms          rms(c)
DAV:   1    -0.160020505509E+03   -0.16002E+03   -0.21569E+00 18644   0.243E+01    0.136E+00
DAV:   2    -0.160016636410E+03    0.38691E-02   -0.14243E-01 24616   0.519E+00    0.607E-01
DAV:   3    -0.160015532518E+03    0.11039E-02   -0.93478E-03 24572   0.115E+00    0.261E-01
DAV:   4    -0.160015438416E+03    0.94102E-04   -0.19588E-03 25840   0.608E-01    0.460E-02
DAV:   5    -0.160015494817E+03   -0.56402E-04   -0.35073E-04 24624   0.197E-01    0.318E-02
DAV:   6    -0.160015503909E+03   -0.90914E-05   -0.22184E-05 21496   0.433E-02    0.569E-03
DAV:   7    -0.160015505564E+03   -0.16555E-05   -0.78303E-07 12056   0.189E-02
   1 F= -.16001551E+03 E0= -.16001275E+03  d E =-.551875E-02
